# Phonons of Zn7As2O12 in DFT: Zn3Ag2As2O9

Calculated with VASP (r²SCAN+rVV10) and phonopy.

## The displacements

| Run | Atom | Displacement (Å) | Energy above the undisplaced cell (meV) | Restoring force over displacement (eV/Å²) | Electronic steps |
| --- | --- | --- | --- | --- | --- |
| 1 | O 1 | 0.0114 0.0000 0.0165 | 3.74 | 17.664 | 15 |
| 2 | O 1 | 0.0114 0.0000 −0.0165 | 1.95 | 8.804 | 15 |
| 3 | O 1 | −0.0056 0.0174 0.0081 | 2.39 | 10.581 | 14 |
| 4 | O 3 | −0.0056 0.0174 0.0081 | 1.56 | 6.787 | 15 |
| 5 | O 3 | 0.0114 0.0000 0.0165 | 5.27 | 26.722 | 15 |
| 6 | O 5 | −0.0056 0.0174 0.0081 | 2.53 | 11.984 | 15 |
| 7 | O 5 | 0.0114 0.0000 0.0165 | 1.38 | 7.035 | 14 |
| 8 | O 7 | 0.0114 0.0000 0.0165 | 3.65 | 17.215 | 15 |
| 9 | O 7 | 0.0114 0.0000 −0.0165 | 3.81 | 17.974 | 13 |
| 10 | O 7 | −0.0056 0.0174 0.0081 | 2.71 | 12.899 | 15 |
| 11 | O 15 | 0.0114 0.0000 0.0165 | 1.95 | 8.814 | 15 |
| 12 | O 15 | 0.0114 0.0000 −0.0165 | 3.77 | 17.705 | 15 |
| 13 | O 15 | −0.0056 0.0174 0.0081 | 2.89 | 13.114 | 15 |
| 14 | O 19 | 0.0114 0.0000 0.0165 | 2.05 | 9.613 | 15 |
| 15 | O 19 | 0.0114 0.0000 −0.0165 | 2.15 | 9.336 | 15 |
| 16 | O 19 | −0.0056 0.0174 0.0081 | 2.38 | 11.009 | 15 |
| 17 | O 29 | 0.0114 0.0000 0.0165 | 2.87 | 13.677 | 15 |
| 18 | O 29 | 0.0114 0.0000 −0.0165 | 2.97 | 13.440 | 14 |
| 19 | O 29 | −0.0056 0.0174 0.0081 | 5.68 | 27.814 | 15 |
| 20 | Zn 49 | 0.0114 0.0000 0.0165 | 2.33 | 10.988 | 14 |
| 21 | Zn 49 | 0.0114 0.0000 −0.0165 | 2.32 | 10.689 | 15 |
| 22 | Zn 49 | −0.0056 0.0174 0.0081 | 1.86 | 8.145 | 16 |
| 23 | Zn 51 | −0.0056 0.0174 0.0081 | 2.11 | 9.195 | 14 |
| 24 | Zn 51 | 0.0114 0.0000 0.0165 | 2.63 | 11.857 | 15 |
| 25 | Zn 53 | −0.0056 0.0174 0.0081 | 2.43 | 10.839 | 14 |
| 26 | Zn 53 | 0.0114 0.0000 0.0165 | 1.30 | 5.357 | 16 |
| 27 | Zn 55 | 0.0114 0.0000 0.0165 | 2.05 | 9.811 | 14 |
| 28 | Zn 55 | 0.0114 0.0000 −0.0165 | 2.13 | 8.823 | 17 |
| 29 | Zn 55 | −0.0056 0.0174 0.0081 | 2.35 | 11.714 | 15 |
| 30 | Zn 65 | −0.0056 0.0174 0.0081 | 2.42 | 10.965 | 15 |
| 31 | Zn 65 | 0.0114 0.0000 0.0165 | 1.27 | 6.102 | 15 |
| 32 | Zn 75 | −0.0056 0.0174 0.0081 | 2.20 | 9.919 | 15 |
| 33 | Zn 75 | 0.0114 0.0000 0.0165 | 2.17 | 10.445 | 15 |
| 34 | As 77 | −0.0056 0.0174 0.0081 | 9.74 | 48.019 | 13 |
| 35 | As 77 | 0.0114 0.0000 0.0165 | 8.77 | 43.573 | 15 |
| 36 | As 81 | 0.0114 0.0000 0.0165 | 6.81 | 33.018 | 13 |
| 37 | As 81 | 0.0114 0.0000 −0.0165 | 6.77 | 32.910 | 15 |
| 38 | As 81 | −0.0056 0.0174 0.0081 | 6.76 | 32.711 | 12 |
| 39 | O 1 | −0.0114 0.0000 −0.0165 | 3.82 | 18.097 | 15 |
| 40 | O 1 | −0.0114 0.0000 0.0165 | 2.01 | 8.921 | 15 |
| 41 | O 1 | 0.0056 −0.0174 −0.0081 | 2.31 | 10.845 | 15 |
| 42 | O 3 | 0.0056 −0.0174 −0.0081 | 1.61 | 7.011 | 15 |
| 43 | O 3 | −0.0114 0.0000 −0.0165 | 5.86 | 28.996 | 15 |
| 44 | O 5 | 0.0056 −0.0174 −0.0081 | 2.66 | 11.932 | 15 |
| 45 | O 5 | −0.0114 0.0000 −0.0165 | 1.39 | 6.843 | 15 |
| 46 | O 7 | −0.0114 0.0000 −0.0165 | 3.80 | 17.986 | 15 |
| 47 | O 7 | −0.0114 0.0000 0.0165 | 3.65 | 17.203 | 15 |
| 48 | O 7 | 0.0056 −0.0174 −0.0081 | 2.82 | 12.714 | 15 |
| 49 | O 15 | −0.0114 0.0000 −0.0165 | 2.02 | 8.942 | 13 |
| 50 | O 15 | −0.0114 0.0000 0.0165 | 3.82 | 18.158 | 15 |
| 51 | O 15 | 0.0056 −0.0174 −0.0081 | 2.82 | 13.309 | 15 |
| 52 | O 19 | −0.0114 0.0000 −0.0165 | 2.16 | 9.352 | 13 |
| 53 | O 19 | −0.0114 0.0000 0.0165 | 2.06 | 9.611 | 15 |
| 54 | O 19 | 0.0056 −0.0174 −0.0081 | 2.46 | 11.101 | 13 |
| 55 | O 29 | −0.0114 0.0000 −0.0165 | 2.97 | 13.450 | 15 |
| 56 | O 29 | −0.0114 0.0000 0.0165 | 2.86 | 13.673 | 15 |
| 57 | O 29 | 0.0056 −0.0174 −0.0081 | 6.38 | 30.429 | 15 |
| 58 | Zn 49 | −0.0114 0.0000 −0.0165 | 2.26 | 10.343 | 15 |
| 59 | Zn 49 | −0.0114 0.0000 0.0165 | 2.42 | 11.138 | 14 |
| 60 | Zn 49 | 0.0056 −0.0174 −0.0081 | 1.87 | 8.826 | 14 |
| 61 | Zn 51 | 0.0056 −0.0174 −0.0081 | 2.05 | 9.311 | 15 |
| 62 | Zn 53 | 0.0056 −0.0174 −0.0081 | 2.37 | 10.812 | 15 |
| 63 | Zn 55 | −0.0114 0.0000 −0.0165 | 2.15 | 9.146 | 14 |
| 64 | Zn 55 | −0.0114 0.0000 0.0165 | 2.01 | 10.036 | 15 |
| 65 | Zn 55 | 0.0056 −0.0174 −0.0081 | 2.57 | 10.737 | 14 |
| 66 | As 77 | 0.0056 −0.0174 −0.0081 | 9.43 | 45.623 | 15 |
| 67 | As 77 | −0.0114 0.0000 −0.0165 | 9.17 | 45.844 | 15 |
| 68 | Zn 51 | −0.0114 0.0000 −0.0165 | 2.63 | 11.851 | 15 |
| 69 | Zn 53 | −0.0114 0.0000 −0.0165 | 1.30 | 5.355 | 15 |
| 70 | Zn 65 | 0.0056 −0.0174 −0.0081 | 2.41 | 10.965 | 15 |
| 71 | Zn 65 | −0.0114 0.0000 −0.0165 | 1.29 | 6.102 | 14 |
| 72 | Zn 75 | 0.0056 −0.0174 −0.0081 | 2.21 | 9.919 | 15 |
| 73 | Zn 75 | −0.0114 0.0000 −0.0165 | 2.18 | 10.445 | 13 |
| 74 | As 81 | −0.0114 0.0000 −0.0165 | 6.80 | 33.016 | 16 |
| 75 | As 81 | −0.0114 0.0000 0.0165 | 6.77 | 32.911 | 15 |
| 76 | As 81 | 0.0056 −0.0174 −0.0081 | 6.76 | 32.711 | 13 |

## The run that the report quotes

```
DAV:   7    -0.764568851510E+03    0.93055E-04   -0.21320E-03  8832   0.822E-01    0.278E-02
DAV:   8    -0.764568821591E+03    0.29919E-04   -0.82737E-04 11384   0.209E-01    0.308E-02
DAV:   9    -0.764568776543E+03    0.45048E-04   -0.17861E-04  7744   0.192E-01    0.147E-02
DAV:  10    -0.764568710733E+03    0.65810E-04   -0.25779E-05  9064   0.112E-01    0.960E-03
DAV:  11    -0.764568675428E+03    0.35304E-04   -0.17094E-05  7696   0.604E-02    0.499E-03
DAV:  12    -0.764568680231E+03   -0.48022E-05   -0.45273E-06  4976   0.722E-02    0.133E-03
DAV:  13    -0.764568682415E+03   -0.21847E-05   -0.24774E-06  4744   0.200E-02
   1 F= -.76456868E+03 E0= -.76456868E+03  d E =-.767747E-18
```

```
  FREE ENERGIE OF THE ION-ELECTRON SYSTEM (eV)
  ---------------------------------------------------
  free  energy   TOTEN  =      -764.56868242 eV

  energy  without entropy=     -764.56868242  energy(sigma->0) =     -764.56868242
 POSITION                                       TOTAL-FORCE (eV/Angst)
 -----------------------------------------------------------------------------------
      1.62272      7.70960      4.18976         0.000836      0.000017     -0.000128
      7.44810      7.70960      4.18976         0.006827     -0.012273     -0.008505
      1.40480      4.52278      4.14082         0.000452      0.002477      0.003907
      7.23018      4.52278      4.14082         0.007223      0.016453     -0.003824
      4.42057      4.52278     -4.30799        -0.009320      0.016752      0.001194
      4.42057      4.52278      4.14082         0.003104      0.002240     -0.000888
      8.73806      0.15373     -2.38980         0.002458     -0.005518     -0.004319
      2.91269      0.15373     -2.38980        -0.001860     -0.002985     -0.000194
      1.28997      7.70960      8.48346         0.012412     -0.011523      0.009608
      1.28997      7.70960      0.03465        -0.004523     -0.000713      0.000896
      2.91269      8.89183      6.05901        -0.001686     -0.001721      0.000347
      2.91269      8.89183     -2.38981         0.002160     -0.005415     -0.004065
      7.33326      4.52278      0.08358        -0.021106      0.064200      0.025842
      1.50789      4.52278      0.08358         0.005768      0.000663     -0.002302
      4.53541      7.70960      0.03465         0.006433     -0.001283      0.000075
      4.53541      7.70960      8.48346        -0.014026     -0.006154      0.010606
     -1.62272      7.70960      4.18976        -0.006020     -0.009682     -0.007889
      4.20265      7.70960      4.18976        -0.000292     -0.002683     -0.001758
      5.82538      3.07696     -1.87289         0.000204      0.003346      0.001898
      5.82538      3.07696      6.57593         0.005273     -0.004113     -0.005111
      2.91269      3.07696      6.09730        -0.003787     -0.003148     -0.010725
      2.91269      3.07696     -2.35152         0.000685      0.001110     -0.000532
      7.44810      1.33596     -4.25906         0.004399     -0.003668     -0.000134
      7.44810      1.33596      4.18976        -0.001350     -0.007566      0.005079
      7.11534      1.33596      0.03465        -0.012700     -0.007320     -0.004349
      1.28997      1.33596      0.03465        -0.000173     -0.005638     -0.001684
      0.00000      8.89183      6.61421         0.001727     -0.003508      0.005526
      5.82538      8.89183      6.61421        -0.001496     -0.005904      0.006957
      8.73806      5.92875      1.99058        -0.014517      0.416080      0.267835
      2.91269      5.92875      1.99058         0.001345      0.003713      0.002740
      5.82538      5.92875      2.23382         0.014222      0.005670     -0.004389
     -0.00000      5.92875      2.23382        -0.009769      0.009341      0.004692
      4.31749      4.52278      8.53240        -0.162917      0.065245      0.125819
      4.31749      4.52278      0.08358         0.003362      0.001142     -0.002811
     -0.00000      3.11681      2.23382         0.008218      0.000354      0.008851
      5.82538      3.11681      2.23382        -0.003883      0.003939      0.000985
      2.91269      3.11681      1.99058         0.001230     -0.002311      0.002529
      8.73806      3.11681      1.99058        -0.016280      0.230329     -0.070197
     10.36079      1.33596      0.03465         0.013739     -0.017084     -0.006001
      4.53541      1.33596      0.03465        -0.000577     -0.000404      0.000266
      2.91269      5.96859      6.09730        -0.004579      0.005952     -0.001369
      2.91269      5.96859     -2.35152         0.001518      0.001096     -0.003617
      5.82537      0.15373     -1.83460        -0.001042     -0.001532     -0.000100
      5.82537      0.15373      6.61422         0.001375     -0.014659     -0.004285
      4.20265      1.33596      4.18976        -0.001277     -0.005354     -0.000985
      4.20265      1.33596     -4.25906        -0.000316     -0.005934      0.004883
      5.82537      5.96859     -1.87289        -0.001284      0.003652     -0.002261
      5.82537      5.96859      6.57593         0.006825      0.006965     -0.009550
      5.82538      7.76009      3.11163        -0.006138      0.007836      0.003051
     -0.00000      7.76009      3.11163         0.008541      0.003104     -0.000860
      4.36903      7.40706     -2.11220        -0.000099     -0.001585      0.002471
      4.36903      7.40706      6.33661         0.002114     -0.004045     -0.002565
      1.45634      7.40706      6.33661         0.001809     -0.001993     -0.005953
      1.45634      7.40706     -2.11220        -0.003977     -0.000904      0.003592
      2.91269      6.07925      4.04991        -0.003211      0.003242      0.008319
      8.73806      6.07925      4.04991        -0.001441      0.011496      0.066783
      7.28172      1.63849     -2.11220         0.002555      0.003846      0.003811
      1.45634      1.63849     -2.11220         0.000376      0.004603     -0.000936
      5.82538      2.96631      0.17449         0.009457     -0.007499     -0.004202
     -0.00000      2.96631      0.17449        -0.025915      0.011835      0.000524
      2.91269      1.28546      1.11278        -0.000730      0.002363     -0.000168
      8.73806      1.28546      1.11278         0.000421      0.044278      0.001796
      2.91269      2.96631      4.04991        -0.004115     -0.002906      0.009750
      8.73806      2.96631      4.04991        -0.000530     -0.010822     -0.022491
      1.45634      4.52278      6.33661         0.007323     -0.003350      0.000678
      1.45634      4.52278     -2.11220        -0.003966     -0.001018      0.005738
      4.36903      1.63849      6.33661        -0.003510      0.010029      0.006394
      4.36903      1.63849     -2.11220         0.000426      0.001161     -0.001313
      5.82538      6.07925      0.17449        -0.009966     -0.002614     -0.018763
     -0.00000      6.07925      0.17449        -0.006981     -0.019548     -0.014886
      5.82538      1.28546     -5.33718        -0.002609      0.005117     -0.002296
      5.82538      1.28546      3.11163         0.005211      0.001654     -0.002388
      2.91269      7.76009      9.56159         0.002656      0.068040     -0.018958
      2.91269      7.76009      1.11278        -0.002883      0.001318      0.002048
      4.36903      4.52278     -2.11220         0.000237     -0.001773      0.001907
      4.36903      4.52278      6.33661        -0.005548     -0.002565      0.026823
      8.73246      4.54017      1.05022         0.248484     -0.848148     -0.375069
      2.91269      4.52278      1.04209        -0.004262     -0.003075     -0.001039
      0.00000      4.52278      3.18231         0.007145     -0.020766     -0.012568
      5.82538      4.52278      3.18231        -0.021858     -0.020898      0.007567
      5.82538      0.00000      0.00000         0.006645      0.008595     -0.000913
      0.00000      0.00000      0.00000        -0.009604      0.024169      0.009297
      2.91269      0.00000      4.22441        -0.010886      0.014309      0.001077
      2.91269      0.00000     -4.22441         0.007813      0.013875     -0.004815
 -----------------------------------------------------------------------------------
    total drift:                               -0.001646      0.000258      0.000619
```

## Frequencies at the wave vectors that the supercell holds, in THz

(0.500, 0.500, 0.000): 2.41 2.47 2.74 2.96 2.99 3.14 3.14 3.25 3.26 3.44 3.45 3.58 3.59 3.66 3.79 3.81 4.01 4.14 4.15 4.27 4.33 4.69 4.70 4.73 4.74 4.81 4.86 4.96 5.16 5.19 5.24 5.62 5.71 5.73 5.84 5.86 5.90 6.15 6.27 6.45 6.51 6.63 6.64 6.85 6.95 7.04 7.06 7.08 7.43 7.48 7.51 7.55 7.76 7.89 7.92 7.93 8.02 8.11 8.44 8.75 9.41 9.44 9.79 9.80 10.02 10.22 10.47 10.54 10.59 10.60 10.97 10.98 11.22 11.28 11.52 11.57 11.63 11.82 11.84 11.87 12.07 12.13 12.92 12.94 12.98 13.34 13.41 13.54 14.08 14.33 14.52 14.63 15.02 15.03 15.11 15.12 15.36 15.56 15.57 15.81 15.86 16.20 16.23 16.48 17.01 17.10 17.61 17.61 17.92 17.94 18.62 18.82 19.55 19.80 20.98 21.04 21.64 21.64 22.77 22.79 23.63 23.63 23.88 23.94 24.28 24.33

Further known sources of error: the phonons' missing dipole–dipole term.
